# Thermodynamic integration for F1-1: Mg5Zn8Sn5O4F28

Its self-consistent runs, the preliminary ones and those for corrections included. Energies and band edges depend on the cutoff and k-points, and different programs and functionals share no zero
| Program | Functional | Cutoff (eV) | Cell | Å³/atom | k-points | Energy (eV) | Pressure (GPa) | Largest force (eV/Å) |
| --- | --- | --- | --- | --- | --- | --- | --- | --- |
| VASP | r2scan+rvv10 | 600 | Mg5Zn8Sn5O4F28 | 12.729 | 12 | −448.19740 | −0.026 | 0.0206 |
| VASP | r2scan+rvv10 | 600 | Mg10Zn16Sn10O8F56 | 15.653 | 3 | −865.06523 | −0.926 | 3.6118 |
| VASP | r2scan+rvv10 | 600 | Mg10Zn16Sn10O8F56 | 15.612 | 3 | −858.43089 | −0.514 | 3.8327 |
| VASP | r2scan+rvv10 | 600 | Mg10Zn16Sn10O8F56 | 15.519 | 3 | −860.94865 | −1.290 | 4.8987 |
| VASP | r2scan+rvv10 | 600 | Mg10Zn16Sn10O8F56 | 12.847 | 3 | −891.64708 | −0.463 | 2.4204 |
| VASP | r2scan+rvv10 | 600 | Mg10Zn16Sn10O8F56 | 15.186 | 3 | −856.11196 | −0.065 | 6.3395 |
| VASP | r2scan+rvv10 | 600 | Mg10Zn16Sn10O8F56 | 13.216 | 3 | −883.67952 | −0.936 | 3.1113 |
| VASP | r2scan+rvv10 | 600 | Mg10Zn16Sn10O8F56 | 14.172 | 3 | −873.62184 | −2.906 | 5.1617 |
| VASP | r2scan+rvv10 | 600 | Mg10Zn16Sn10O8F56 | 13.179 | 3 | −882.61459 | −0.989 | 3.4875 |
| VASP | r2scan+rvv10 | 600 | Mg10Zn16Sn10O8F56 | 17.819 | 3 | −849.24209 | −2.994 | 4.4985 |
| VASP | r2scan+rvv10 | 600 | Mg10Zn16Sn10O8F56 | 13.379 | 3 | −884.19378 | −0.779 | 3.2763 |
| VASP | r2scan+rvv10 | 600 | Mg10Zn16Sn10O8F56 | 13.318 | 3 | −890.46657 | −2.418 | 1.9662 |
| VASP | r2scan+rvv10 | 600 | Mg10Zn16Sn10O8F56 | 12.896 | 3 | −887.39704 | −0.612 | 3.0408 |
| VASP | r2scan+rvv10 | 600 | Mg10Zn16Sn10O8F56 | 18.139 | 3 | −836.94071 | −1.386 | 6.9591 |
